# A search for the voltage window for F1-1: BaMgZnCd2O5

Its self-consistent runs, the preliminary ones and those for corrections included. Energies and band edges depend on the cutoff and k-points, and different programs and functionals share no zero
| Program | Functional | Cutoff (eV) | Cell | Å³/atom | k-points | Energy (eV) | Pressure (GPa) | Largest force (eV/Å) |
| --- | --- | --- | --- | --- | --- | --- | --- | --- |
| VASP | r2scan+rvv10 (spin) | 500 | Cd1O1 | 13.003 | 16 | −28.12849 |  | 0.0000 |
| VASP | r2scan+rvv10 | 600 | Cd1O1 | 12.897 | 35 | −28.12960 | −0.056 | 0.0000 |
| VASP | r2scan+rvv10 (spin) | 500 | Cd1O1 | 12.897 | 29 | −28.13166 |  | 0.0000 |
| VASP | r2scan+rvv10 | 500 | Cd1O1 | 12.897 | 29 | −28.13166 |  | 0.0000 |
| VASP | r2scan+rvv10 | 600 | Cd1O1 | 12.897 | 145 | −28.12978 | −0.031 | 0.0000 |
| VASP | r2scan+rvv10 (spin) | 500 | Mg1O1 | 9.263 | 16 | −15.89598 |  | 0.0000 |
| VASP | r2scan+rvv10 | 600 | Mg1O1 | 9.173 | 16 | −15.89379 | 0.041 | 0.0000 |
| VASP | r2scan+rvv10 | 600 | Mg1O1 | 9.173 | 47 | −15.89402 | 0.042 | 0.0000 |
| VASP | r2scan+rvv10 (spin) | 500 | Ba3Zn3O6 | 16.781 | 7 | −169.81212 |  | 0.0660 |
| VASP | r2scan+rvv10 | 600 | Ba3Zn3O6 | 16.633 | 6 | −169.81288 | −0.020 | 0.0132 |
| VASP | r2scan+rvv10 | 600 | Ba3Zn3O6 | 16.633 | 19 | −169.81698 | −0.026 | 0.0138 |
| VASP | r2scan+rvv10 (spin) | 500 | Ba1Zn2O3 | 13.261 | 18 | −74.16873 |  | 0.0431 |
| VASP | r2scan+rvv10 | 600 | Ba1Zn2O3 | 13.163 | 15 | −74.16369 | −0.024 | 0.0113 |
| VASP | r2scan+rvv10 | 600 | Ba1Zn2O3 | 13.163 | 48 | −74.16562 | −0.027 | 0.0098 |
| VASP | r2scan+rvv10 (spin) | 500 | Ba8Zn4O12 | 17.399 | 6 | −382.39404 |  | 0.0990 |
| VASP | r2scan+rvv10 | 600 | Ba8Zn4O12 | 17.186 | 6 | −382.40817 | −0.005 | 0.0104 |
| VASP | r2scan+rvv10 | 600 | Ba8Zn4O12 | 17.186 | 22 | −382.41396 | −0.021 | 0.0098 |
| VASP | r2scan+rvv10 (spin) | 500 | Mg31Zn1O32 | 9.289 | 4 | −510.14192 |  | 0.0697 |
| VASP | r2scan+rvv10 | 600 | Mg31Zn1O32 | 9.190 | 4 | −510.17257 | 0.064 | 0.0024 |
| VASP | r2scan+rvv10 | 600 | Mg31Zn1O32 | 9.190 | 6 | −510.17425 | 0.020 | 0.0025 |
| VASP | r2scan+rvv10 (spin) | 500 | Ba1O2 | 16.485 | 18 | −45.36898 |  | 0.0093 |
| VASP | r2scan+rvv10 | 600 | Ba1O2 | 16.356 | 12 | −45.37301 | 0.005 | 0.0010 |
| VASP | r2scan+rvv10 | 600 | Ba1O2 | 16.356 | 50 | −45.37331 | −0.009 | 0.0040 |
| VASP | r2scan+rvv10 (spin) | 500 | Zn2O2 | 11.788 | 21 | −35.15906 |  | 0.0176 |
| VASP | r2scan+rvv10 | 600 | Zn2O2 | 11.757 | 10 | −35.15202 | −0.087 | 0.0009 |
| VASP | r2scan+rvv10 | 600 | Zn2O2 | 11.757 | 48 | −35.15797 | −0.015 | 0.0007 |
| VASP | r2scan+rvv10 (spin) | 500 | Ba4Cd4O8 | 16.887 | 10 | −268.37279 |  | 0.0376 |
| VASP | r2scan+rvv10 | 600 | Ba4Cd4O8 | 16.697 | 6 | −268.37160 | −0.016 | 0.0069 |
| VASP | r2scan+rvv10 | 600 | Ba4Cd4O8 | 16.697 | 24 | −268.38490 | −0.022 | 0.0101 |
| VASP | r2scan+rvv10 (spin) | 500 | Ba4Zn4O8 | 15.493 | 10 | −226.51123 |  | 0.1098 |
| VASP | r2scan+rvv10 | 600 | Ba4Zn4O8 | 15.328 | 6 | −226.50953 | 0.007 | 0.0046 |
| VASP | r2scan+rvv10 | 600 | Ba4Zn4O8 | 15.328 | 24 | −226.52788 | 0.009 | 0.0069 |
| VASP | r2scan+rvv10 (spin) | 500 | Mg15Zn1O16 | 9.302 | 6 | −255.84457 |  | 0.0774 |
| VASP | r2scan+rvv10 | 600 | Mg15Zn1O16 | 9.207 | 6 | −255.85783 | 0.028 | 0.0019 |
| VASP | r2scan+rvv10 | 600 | Mg15Zn1O16 | 9.207 | 15 | −255.85913 | −0.015 | 0.0025 |
